# A search for the first reaction for F2-1: Mn2Zn3Cu2Ni2Cl18

Its self-consistent runs, the preliminary ones and those for corrections included. Energies and band edges depend on the program, functional, cutoff and k-points. VASP's pressures are less well converged than its energies
| Program | Functional | Cutoff (eV) | Cell | Å³/atom | k-points | Energy (eV) | Pressure (GPa) | Largest force (eV/Å) |
| --- | --- | --- | --- | --- | --- | --- | --- | --- |
| VASP | r2scan+rvv10 (spin) | 500 | Cu1Cl2 | 23.128 | 25 | −24.36504 |  | 0.0871 |
| VASP | r2scan+rvv10 (spin) | 600 | Cu1Cl2 | 21.178 | 25 | −24.38651 | 0.010 | 0.0034 |
| VASP | r2scan+rvv10 (spin) | 600 | Cu1Cl2 | 21.162 | 25 | −24.38641 | 0.023 | 0.0008 |
| VASP | r2scan+rvv10 (spin) | 600 | Cu1Cl2 | 21.162 | 138 | −24.38654 | 0.097 | 0.0012 |
| VASP | r2scan+rvv10 | 500 | Cu1Cl2 | 21.162 | 41 | −24.13632 |  | 0.0253 |
| VASP | r2scan+rvv10 (spin) | 500 | Cu1Cl2 | 21.162 | 41 | −24.38835 |  | 0.0020 |
| VASP | r2scan+rvv10 (spin) | 500 | Cu2Cl4 | 21.162 | 34 | −48.74661 |  | 0.0020 |
| VASP | r2scan+rvv10 (spin) | 500 | Cu2Cl4 | 21.162 | 25 | −48.77505 |  | 0.0049 |
| VASP | r2scan+rvv10 (spin) | 500 | Cu2Cl4 | 21.162 | 32 | −48.78575 |  | 0.0073 |
| VASP | r2scan+rvv10 (spin) | 500 | Cu1Cl2 | 21.162 | 60 | −24.38833 |  | 0.0021 |
| VASP | r2scan+rvv10 (spin) | 500 | Cu2Cl4 | 21.162 | 37 | −48.75330 |  | 0.0093 |
| VASP | r2scan+rvv10 (spin) | 500 | Cu1Cl2 | 21.162 | 46 | −24.38836 |  | 0.0016 |
| VASP | r2scan+rvv10 (spin) | 600 | Cu2Cl4 | 21.162 | 58 | −48.78255 | 0.056 | 0.0100 |
| VASP | r2scan+rvv10 (spin) | 500 | Mn1Cl2 | 24.195 | 10 | −32.47869 |  | 0.0380 |
| VASP | r2scan+rvv10 (spin) | 600 | Mn1Cl2 | 22.569 | 8 | −32.50898 | 0.082 | 0.0157 |
| VASP | r2scan+rvv10 (spin) | 600 | Mn1Cl2 | 22.554 | 8 | −32.50902 | −0.001 | 0.0007 |
| VASP | r2scan+rvv10 (spin) | 500 | Mn2Cl4 | 22.554 | 13 | −64.99448 |  | 0.0136 |
| VASP | r2scan+rvv10 (spin) | 500 | Mn1Cl2 | 22.554 | 10 | −32.49601 |  | 0.0039 |
| VASP | r2scan+rvv10 (spin) | 500 | Mn2Cl4 | 22.554 | 8 | −64.99305 |  | 0.0037 |
| VASP | r2scan+rvv10 (spin) | 500 | Mn1Cl2 | 22.554 | 16 | −32.49589 |  | 0.0043 |
| VASP | r2scan+rvv10 (spin) | 500 | Mn2Cl4 | 22.554 | 21 | −64.99572 |  | 0.0138 |
| VASP | r2scan+rvv10 (spin) | 500 | Mn1Cl2 | 22.554 | 20 | −32.49610 |  | 0.0046 |
| VASP | r2scan+rvv10 (spin) | 500 | Mn4Cl8 | 22.554 | 13 | −129.99319 |  | 0.0294 |
| VASP | r2scan+rvv10 (spin) | 600 | Mn1Cl2 | 22.554 | 40 | −32.50901 | 0.148 | 0.0009 |
| VASP | r2scan+rvv10 (spin) | 500 | Ni1Cl2 | 21.144 | 12 | −27.15628 |  | 0.0125 |
| VASP | r2scan+rvv10 (spin) | 600 | Ni1Cl2 | 19.672 | 8 | −27.21132 | −0.010 | 0.0004 |
| VASP | r2scan+rvv10 | 500 | Ni1Cl2 | 19.672 | 12 | −25.72773 |  | 0.2777 |
| VASP | r2scan+rvv10 (spin) | 500 | Ni1Cl2 | 19.672 | 12 | −27.17567 |  | 0.0002 |
| VASP | r2scan+rvv10 (spin) | 500 | Ni2Cl4 | 19.672 | 18 | −54.31034 |  | 0.0279 |
| VASP | r2scan+rvv10 (spin) | 500 | Ni1Cl2 | 19.672 | 14 | −27.17697 |  | 0.0002 |
| VASP | r2scan+rvv10 (spin) | 500 | Ni2Cl4 | 19.672 | 8 | −54.35532 |  | 0.0013 |
| VASP | r2scan+rvv10 (spin) | 500 | Ni1Cl2 | 19.672 | 16 | −27.17627 |  | 0.0001 |
| VASP | r2scan+rvv10 (spin) | 500 | Ni2Cl4 | 19.672 | 21 | −54.31431 |  | 0.0327 |
| VASP | r2scan+rvv10 (spin) | 500 | Ni1Cl2 | 19.672 | 20 | −27.17695 |  | 0.0000 |
| VASP | r2scan+rvv10 (spin) | 500 | Ni4Cl8 | 19.672 | 5 | −108.70873 |  | 0.0063 |
| VASP | r2scan+rvv10 (spin) | 500 | Ni1Cl2 | 19.672 | 17 | −27.17619 |  | 0.0001 |
| VASP | r2scan+rvv10 (spin) | 600 | Ni1Cl2 | 19.672 | 49 | −27.21200 | 0.078 | 0.0010 |
| VASP | r2scan+rvv10 (spin) | 500 | Zn2Cl4 | 25.103 | 9 | −48.35465 |  | 0.0383 |
| VASP | r2scan+rvv10 | 600 | Zn2Cl4 | 23.543 | 6 | −48.38713 | 0.011 | 0.0022 |
| VASP | r2scan+rvv10 | 600 | Zn2Cl4 | 23.543 | 24 | −48.38867 | 0.087 | 0.0029 |
| VASP | r2scan+rvv10 (spin) | 500 | Ni2Cl4 | 21.002 | 14 | −53.88133 |  | 0.4537 |
| VASP | r2scan+rvv10 (spin) | 600 | Ni2Cl4 | 19.612 | 13 | −54.42179 | 0.090 | 0.0096 |
| VASP | r2scan+rvv10 (spin) | 600 | Ni2Cl4 | 19.647 | 12 | −54.42086 | 0.012 | 0.0017 |
| VASP | r2scan+rvv10 | 500 | Ni2Cl4 | 19.647 | 15 | −51.39817 |  | 0.2495 |
| VASP | r2scan+rvv10 (spin) | 500 | Ni2Cl4 | 19.647 | 15 | −54.35224 |  | 0.0032 |
| VASP | r2scan+rvv10 (spin) | 500 | Ni2Cl4 | 19.647 | 15 | −54.31040 |  | 0.0292 |
| VASP | r2scan+rvv10 (spin) | 500 | Ni4Cl8 | 19.647 | 11 | −108.63902 |  | 0.0171 |
| VASP | r2scan+rvv10 (spin) | 500 | Ni2Cl4 | 19.647 | 18 | −54.35334 |  | 0.0021 |
| VASP | r2scan+rvv10 (spin) | 500 | Ni4Cl8 | 19.647 | 10 | −108.71392 |  | 0.0002 |
| VASP | r2scan+rvv10 (spin) | 500 | Ni2Cl4 | 19.647 | 18 | −54.35302 |  | 0.0032 |
| VASP | r2scan+rvv10 (spin) | 600 | Ni4Cl8 | 19.535 | 6 | −108.85327 | 0.022 | 0.0025 |
| VASP | r2scan+rvv10 (spin) | 600 | Ni2Cl4 | 19.647 | 52 | −54.42253 | 0.051 | 0.0028 |
| VASP | r2scan+rvv10 (spin) | 500 | Ni2Cl4 | 21.002 | 39 | −53.88188 |  | 0.4531 |
| VASP | r2scan+rvv10 (spin) | 500 | Ni2Cl4 | 21.002 | 39 | −53.84478 |  | 0.4427 |
| VASP | r2scan+rvv10 (spin) | 500 | Ni4Cl8 | 21.002 | 21 | −107.77174 |  | 0.4533 |
| VASP | r2scan+rvv10 (spin) | 500 | Ni2Cl4 | 21.002 | 39 | −53.88163 |  | 0.4532 |
| VASP | r2scan+rvv10 (spin) | 500 | Zn12Cl24 | 26.457 | 4 | −289.82861 |  | 0.0721 |
| VASP | r2scan+rvv10 | 600 | Zn12Cl24 | 23.896 | 3 | −290.23111 | 0.047 | 0.0148 |
| VASP | r2scan+rvv10 | 600 | Zn12Cl24 | 23.896 | 11 | −290.23550 | 0.094 | 0.0148 |
| VASP | r2scan+rvv10 (spin) | 500 | Mn2Ni1Cl6 | 24.417 | 12 | −91.94048 |  | 0.0284 |
| VASP | r2scan+rvv10 (spin) | 600 | Mn2Ni1Cl6 | 21.600 | 9 | −92.13136 | 0.018 | 0.0111 |
| VASP | r2scan+rvv10 (spin) | 600 | Mn2Ni1Cl6 | 21.564 | 9 | −92.13244 | 0.001 | 0.0052 |
| VASP | r2scan+rvv10 (spin) | 500 | Mn2Ni1Cl6 | 21.564 | 9 | −92.07556 |  | 0.0645 |
| VASP | r2scan+rvv10 (spin) | 500 | Mn2Ni1Cl6 | 21.564 | 9 | −92.06991 |  | 0.0104 |
| VASP | r2scan+rvv10 (spin) | 500 | Mn2Ni1Cl6 | 21.564 | 9 | −92.06835 |  | 0.0238 |
| VASP | r2scan+rvv10 (spin) | 500 | Mn4Ni2Cl12 | 21.564 | 10 | −184.13516 |  | 0.0353 |
| VASP | r2scan+rvv10 (spin) | 500 | Mn2Ni1Cl6 | 21.564 | 13 | −92.07008 |  | 0.0103 |
| VASP | r2scan+rvv10 (spin) | 600 | Mn2Ni1Cl6 | 21.564 | 36 | −92.13940 | 0.052 | 0.0523 |
| VASP | r2scan+rvv10 (spin) | 500 | Mn2Ni1Cl6 | 24.417 | 20 | −91.94127 |  | 0.0288 |
| VASP | r2scan+rvv10 (spin) | 500 | Mn2Ni1Cl6 | 24.417 | 20 | −91.94570 |  | 0.0640 |
| VASP | r2scan+rvv10 (spin) | 500 | Mn2Ni1Cl6 | 24.417 | 20 | −91.93952 |  | 0.0366 |
| VASP | r2scan+rvv10 (spin) | 500 | Al10O16 | 9.125 | 8 | −240.58110 |  | 0.3450 |
| VASP | r2scan+rvv10 (spin) | 600 | Al10O16 | 9.067 | 8 | −240.60409 | 0.070 | 0.0062 |
| VASP | r2scan+rvv10 | 500 | Al10O16 | 9.067 | 10 | −240.20854 |  | 0.4591 |
| VASP | r2scan+rvv10 (spin) | 500 | Al10O16 | 9.067 | 10 | −240.61187 |  | 0.0062 |
| VASP | r2scan+rvv10 (spin) | 500 | Al10O16 | 9.067 | 10 | −240.59540 |  | 0.0713 |
| VASP | r2scan+rvv10 (spin) | 500 | Al10O16 | 9.067 | 18 | −240.59589 |  | 0.0715 |
| VASP | r2scan+rvv10 (spin) | 600 | Al10O16 | 9.067 | 24 | −240.60616 | 0.078 | 0.0064 |
| VASP | r2scan+rvv10 (spin) | 500 | Al4O6 | 8.514 | 13 | −95.09788 |  | 0.0292 |
| VASP | r2scan+rvv10 | 600 | Al4O6 | 8.441 | 10 | −95.10422 | 0.030 | 0.0027 |
| VASP | r2scan+rvv10 | 600 | Al4O6 | 8.441 | 32 | −95.10554 | 0.064 | 0.0028 |
| VASP | r2scan+rvv10 (spin) | 500 | Al4O6 | 9.364 | 20 | −94.79500 |  | 0.0631 |
| VASP | r2scan+rvv10 | 600 | Al4O6 | 9.300 | 13 | −94.79479 | 0.026 | 0.0050 |
| VASP | r2scan+rvv10 | 600 | Al4O6 | 9.300 | 69 | −94.79678 | 0.013 | 0.0050 |
| VASP | r2scan+rvv10 (spin) | 500 | Al16O24 | 8.998 | 8 | −379.15759 |  | 0.0680 |
| VASP | r2scan+rvv10 | 600 | Al16O24 | 8.921 | 6 | −379.18509 | −0.020 | 0.0148 |
| VASP | r2scan+rvv10 | 600 | Al16O24 | 8.921 | 18 | −379.18873 | 0.034 | 0.0150 |
| VASP | r2scan+rvv10 (spin) | 500 | Al2Cl2O2 | 15.217 | 18 | −52.49212 |  | 0.1169 |
| VASP | r2scan+rvv10 | 600 | Al2Cl2O2 | 14.697 | 15 | −52.50459 | 0.002 | 0.0035 |
| VASP | r2scan+rvv10 | 600 | Al2Cl2O2 | 14.697 | 54 | −52.50864 | 0.046 | 0.0012 |
| VASP | r2scan+rvv10 (spin) | 500 | Al10Zn1O16 | 9.278 | 5 | −254.85807 |  | 0.1191 |
| VASP | r2scan+rvv10 | 600 | Al10Zn1O16 | 9.211 | 4 | −254.85594 | 0.038 | 0.0142 |
| VASP | r2scan+rvv10 | 600 | Al10Zn1O16 | 9.211 | 16 | −254.85661 | 0.019 | 0.0140 |
| VASP | r2scan+rvv10 (spin) | 500 | Mn3Cu1Cl8 | 24.711 | 7 | −121.44918 |  | 0.0552 |
| VASP | r2scan+rvv10 (spin) | 600 | Mn3Cu1Cl8 | 21.930 | 10 | −121.66032 | −0.077 | 0.0103 |
| VASP | r2scan+rvv10 (spin) | 600 | Mn3Cu1Cl8 | 21.846 | 10 | −121.66045 | 0.017 | 0.0035 |
| VASP | r2scan+rvv10 (spin) | 500 | Mn3Cu1Cl8 | 21.846 | 21 | −121.65394 |  | 0.0409 |
| VASP | r2scan+rvv10 (spin) | 500 | Mn3Cu1Cl8 | 21.846 | 21 | −121.61820 |  | 0.0291 |
| VASP | r2scan+rvv10 (spin) | 500 | Mn3Cu1Cl8 | 21.846 | 21 | −121.62725 |  | 0.0353 |
| VASP | r2scan+rvv10 (spin) | 500 | Mn3Cu1Cl8 | 21.846 | 31 | −121.61756 |  | 0.0405 |
| VASP | r2scan+rvv10 (spin) | 500 | Mn3Cu1Cl8 | 21.846 | 21 | −121.60996 |  | 0.0196 |
| VASP | r2scan+rvv10 (spin) | 500 | Mn6Cu2Cl16 | 21.846 | 12 | −243.30207 |  | 0.0651 |
| VASP | r2scan+rvv10 (spin) | 500 | Mn3Cu1Cl8 | 21.846 | 21 | −121.61896 |  | 0.0222 |
| VASP | r2scan+rvv10 (spin) | 600 | Mn3Cu1Cl8 | 21.846 | 57 | −121.69288 | 0.049 | 0.0404 |
| VASP | r2scan+rvv10 (spin) | 500 | Mn3Cu1Cl8 | 24.711 | 17 | −121.44472 |  | 0.0453 |
| VASP | r2scan+rvv10 (spin) | 500 | Mn3Cu1Cl8 | 24.711 | 17 | −121.42667 |  | 0.0512 |
| VASP | r2scan+rvv10 (spin) | 500 | Mn3Cu1Cl8 | 24.711 | 17 | −121.45276 |  | 0.0476 |
| VASP | r2scan+rvv10 (spin) | 500 | Mn3Cu1Cl8 | 24.711 | 17 | −121.47673 |  | 0.0611 |
